# Excerpts of the DFT runs: Ba2AuF7

Calculated with VASP (r²SCAN+rVV10).

The nominal charges in Ba2AuF7 are Ba +2, Au +3 and F -1.

VASP, the last line of OSZICAR for every state that had DFT:
polymorph S1, state S1, 20 atoms: 1 F= -.30889189E+03 E0= -.30889189E+03  d E =-.807623E-33
    E0 / atoms = -308.89189 / 20 = -15.44459 eV
polymorph S2, state S2, 20 atoms: 1 F= -.30888126E+03 E0= -.30888126E+03  d E =-.104140E-17
    E0 / atoms = -308.88126 / 20 = -15.44406 eV
polymorph S4, state S4, 60 atoms: 1 F= -.92637004E+03 E0= -.92637004E+03  d E =-.145144E-43
    E0 / atoms = -926.37004 / 60 = -15.43950 eV
polymorph S3, state S3, 60 atoms: 1 F= -.92631967E+03 E0= -.92631967E+03  d E =-.151638E-31
    E0 / atoms = -926.31967 / 60 = -15.43866 eV
polymorph S5, state S5, 20 atoms: 1 F= -.30875505E+03 E0= -.30875505E+03  d E =-.351207E-80
    E0 / atoms = -308.75505 / 20 = -15.43775 eV
polymorph S6, state S6, 20 atoms: 1 F= -.30875510E+03 E0= -.30875510E+03  d E =-.123232E-38
    E0 / atoms = -308.75510 / 20 = -15.43776 eV
polymorph S8, state S8, 60 atoms: 1 F= -.92618654E+03 E0= -.92618654E+03  d E =-.503206E-58
    E0 / atoms = -926.18654 / 60 = -15.43644 eV
polymorph S7, state S7, 40 atoms: 1 F= -.61743578E+03 E0= -.61743578E+03  d E =-.210920E-13
    E0 / atoms = -617.43578 / 40 = -15.43589 eV
polymorph S19, state S19, 30 atoms: 1 F= -.46300775E+03 E0= -.46300775E+03  d E =-.211590E-16
    E0 / atoms = -463.00775 / 30 = -15.43359 eV
polymorph S31, state S31, 60 atoms: 1 F= -.92582006E+03 E0= -.92582006E+03  d E =-.335921E-51
    E0 / atoms = -925.82006 / 60 = -15.43033 eV
polymorph S33, state S33, 60 atoms: 1 F= -.92580993E+03 E0= -.92580993E+03  d E =-.156548E-62
    E0 / atoms = -925.80993 / 60 = -15.43017 eV
polymorph S90, state S90, 60 atoms: 1 F= -.92553059E+03 E0= -.92553059E+03  d E =-.109273E-23
    E0 / atoms = -925.53059 / 60 = -15.42551 eV
polymorph S96, state S96, 20 atoms: 1 F= -.30840563E+03 E0= -.30840563E+03  d E =-.464598E-63
    E0 / atoms = -308.40563 / 20 = -15.42028 eV
polymorph S205, state S205, 20 atoms: 1 F= -.30832153E+03 E0= -.30832153E+03  d E =-.905888E-43
    E0 / atoms = -308.32153 / 20 = -15.41608 eV
The same for the competing phases that are in no reaction up to 1200 K:
AuF3 (a lone molecule), 4 atoms: 1 F= -.59902245E+02 E0= -.59902245E+02  d E =-.317409E-71
    E0 / atoms = -59.90225 / 4 = -14.97556 eV

VASP's OSZICAR for state S1:
       N       E                     dE             d eps       ncg     rms          rms(c)
DAV:   1    -0.308954358644E+03   -0.30895E+03   -0.44064E+00 13543   0.135E+01    0.780E+00
DAV:   2    -0.308908296750E+03    0.46062E-01   -0.45912E-01 15164   0.693E+00    0.424E+00
DAV:   3    -0.308893810319E+03    0.14486E-01   -0.88996E-02 15452   0.203E+00    0.148E+00
DAV:   4    -0.308892740360E+03    0.10700E-02   -0.26244E-02 15340   0.129E+00    0.310E-01
DAV:   5    -0.308892145413E+03    0.59495E-03   -0.29097E-03 14820   0.529E-01    0.128E-01
DAV:   6    -0.308892012705E+03    0.13271E-03   -0.11930E-03 15084   0.201E-01    0.485E-02
DAV:   7    -0.308891932935E+03    0.79769E-04   -0.17432E-04 14823   0.148E-01    0.263E-02
DAV:   8    -0.308891902230E+03    0.30705E-04   -0.44704E-05 12532   0.643E-02    0.106E-02
DAV:   9    -0.308891893932E+03    0.82983E-05   -0.31962E-05 10903   0.448E-02    0.901E-03
DAV:  10    -0.308891894824E+03   -0.89224E-06   -0.21639E-05 10052   0.305E-02
   1 F= -.30889189E+03 E0= -.30889189E+03  d E =-.195116E-23

VASP's OUTCAR for state S1, positions and forces, with the atoms in the order F F F F F F F F F F F F F F Ba Ba Ba Ba Au Au:
 POSITION                                       TOTAL-FORCE (eV/Angst)
 -----------------------------------------------------------------------------------
      0.32680     -0.00000      4.38847         0.001561     -0.000000      0.000292
      0.00000      4.06610      0.00000        -0.000000      0.000180      0.000000
      7.34956      0.00000      4.00662        -0.001655     -0.000000     -0.000140
      0.71620      2.71006      2.48666         0.001655      0.000000      0.000140
      7.73897      2.71006      2.10480        -0.001561      0.000000     -0.000292
      4.84121      1.33422      5.88216        -0.002539      0.000773      0.000237
      3.22456      1.37584      0.61111         0.002539     -0.000773     -0.000237
      5.23800      1.36954      2.55512        -0.001958     -0.000839      0.000537
      2.82776      1.34052      3.93816         0.001958      0.000839     -0.000537
      3.22456      4.04428      0.61111         0.002539      0.000773     -0.000237
      4.84121     -1.33422      5.88216        -0.002539     -0.000773      0.000237
      0.00000      1.35401      0.00000        -0.000000     -0.000180     -0.000000
      5.23800     -1.36954      2.55512        -0.001958      0.000839      0.000537
      2.82776      4.07960      3.93816         0.001958     -0.000839     -0.000537
      7.49807     -0.00000      1.42170        -0.002780     -0.000000     -0.000855
      6.92448      2.71006      4.57478        -0.002513     -0.000000      0.001026
      0.56770      2.71006      5.07157         0.002780     -0.000000      0.000855
      1.14129     -0.00000      1.91849         0.002513     -0.000000     -0.001026
      3.82499      0.00000      4.90034        -0.000541      0.000000      0.001312
      4.24077      2.71006      1.59293         0.000541     -0.000000     -0.001312
 -----------------------------------------------------------------------------------
    total drift:                               -0.000000     -0.000000      0.000000
